# A pull to the peak of the stress for O6: BaSrV3PbO9

Its self-consistent runs, the preliminary ones and those for corrections included. Energies and band edges depend on the cutoff and k-points, and different programs and functionals share no zero
| Program | Functional | Cutoff (eV) | Cell | Å³/atom | k-points | Energy (eV) | Pressure (GPa) | Largest force (eV/Å) |
| --- | --- | --- | --- | --- | --- | --- | --- | --- |
| Our DFT code | r2scan+rvv10 (spin) | 500 | Ba2Sr2Pb2V6O18 | 11.628 | 10 | −70629.41685 | −0.339 | 0.3967 |
| Our DFT code | r2scan+rvv10 (spin) | 500 | Ba2Sr2Pb2V6O18 | 11.608 | 25 | −70629.39392 | −0.000 | 0.0080 |
| Our DFT code | r2scan+rvv10 (spin) | 500 | Ba2Sr2Pb2V6O18 | 11.608 | 45 | −70629.38115 | 0.030 | 0.0696 |
| Our DFT code | r2scan+rvv10 (spin) | 500 | Ba2Sr2Pb2V6O18 | 11.658 | 60 | −70629.35340 | −0.794 | 0.0009 |
| Our DFT code | r2scan+rvv10 (spin) | 500 | Ba2Sr2Pb2V6O18 | 11.788 | 60 | −70629.30868 | −2.889 | 0.0013 |
| Our DFT code | r2scan+rvv10 (spin) | 500 | Ba2Sr2Pb2V6O18 | 11.762 | 60 | −70629.32888 | −2.413 | 0.0011 |
| Our DFT code | r2scan+rvv10 (spin) | 500 | Ba2Sr2Pb2V6O18 | 11.651 | 60 | −70629.35500 | −0.656 | 0.0008 |
| Our DFT code | r2scan+rvv10 (spin) | 500 | Ba2Sr2Pb2V6O18 | 11.652 | 60 | −70629.35497 | −0.680 | 0.0011 |
| Our DFT code | r2scan+rvv10 (spin) | 500 | Ba2Sr2Pb2V6O18 | 11.778 | 60 | −70629.02651 | −2.100 | 0.0019 |
| Our DFT code | r2scan+rvv10 (spin) | 500 | Ba2Sr2Pb2V6O18 | 11.807 | 60 | −70629.04004 | −2.656 | 0.0019 |
| Our DFT code | r2scan+rvv10 (spin) | 500 | Ba2Sr2Pb2V6O18 | 11.802 | 60 | −70629.04019 | −2.564 | 0.0009 |
| Our DFT code | r2scan+rvv10 (spin) | 500 | Ba2Sr2Pb2V6O18 | 11.987 | 60 | −70628.19647 | −3.472 | 0.0043 |
| Our DFT code | r2scan+rvv10 (spin) | 500 | Ba2Sr2Pb2V6O18 | 12.018 | 60 | −70628.19794 | −3.998 | 0.0077 |
| Our DFT code | r2scan+rvv10 (spin) | 500 | Ba2Sr2Pb2V6O18 | 12.219 | 60 | −70627.08413 | −4.172 | 0.0068 |
| Our DFT code | r2scan+rvv10 (spin) | 500 | Ba2Sr2Pb2V6O18 | 12.276 | 60 | −70627.09033 | −5.100 | 0.0063 |
| Our DFT code | r2scan+rvv10 (spin) | 500 | Ba2Sr2Pb2V6O18 | 12.521 | 60 | −70625.78209 | −5.111 | 0.0058 |
| Our DFT code | r2scan+rvv10 (spin) | 500 | Ba2Sr2Pb2V6O18 | 12.580 | 60 | −70625.78957 | −6.016 | 0.0084 |
| Our DFT code | r2scan+rvv10 (spin) | 500 | Ba2Sr2Pb2V6O18 | 12.877 | 60 | −70624.23598 | −6.400 | 0.0054 |
| Our DFT code | r2scan+rvv10 (spin) | 500 | Ba2Sr2Pb2V6O18 | 12.900 | 60 | −70624.23768 | −6.752 | 0.0080 |
| Our DFT code | r2scan+rvv10 (spin) | 500 | Ba2Sr2Pb2V6O18 | 13.212 | 60 | −70622.56835 | −6.888 | 0.0068 |
| Our DFT code | r2scan+rvv10 (spin) | 500 | Ba2Sr2Pb2V6O18 | 13.229 | 60 | −70622.56930 | −7.125 | 0.0040 |
| Our DFT code | r2scan+rvv10 (spin) | 500 | Ba2Sr2Pb2V6O18 | 13.552 | 60 | −70620.84605 | −7.047 | 0.0056 |
| Our DFT code | r2scan+rvv10 (spin) | 500 | Ba2Sr2Pb2V6O18 | 13.569 | 60 | −70620.84680 | −7.286 | 0.0098 |
| Our DFT code | r2scan+rvv10 (spin) | 500 | Ba2Sr2Pb2V6O18 | 13.905 | 60 | −70619.11571 | −7.092 | 0.0082 |
| Our DFT code | r2scan+rvv10 (spin) | 500 | Ba2Sr2Pb2V6O18 | 13.918 | 60 | −70619.11607 | −7.268 | 0.0068 |
| Our DFT code | r2scan+rvv10 (spin) | 500 | Ba2Sr2Pb2V6O18 | 14.263 | 60 | −70617.41444 | −6.985 | 0.0079 |
